# Tests for magnetic moments: Np5Ge4F28

The nominal charges in Np5Ge4F28 are Np +4, Ge +2 and F -1.

Our DFT code, spin-polarised r²SCAN+U with U in eV of Np 3.12, polymorph F1 (state F1-1), seeded moments: free atoms (some lines and columns)
Crystal: 37 atoms, lattice volume = 602.187 Å³
Starting moments: Σ|m| = 15 μB on 5 of 37 sites
SCF iter   1: F=-111549.612178 eV  dr2=1.36e3  M=30.678 μB ∫|m|=32.650 μB
SCF iter   2: F=-112725.167625 eV  dr2=7.29e1  M=15.000 μB ∫|m|=16.666 μB
SCF iter  30: F=-112783.519519 eV  dr2=4.28e-5  M=15.000 μB ∫|m|=15.495 μB
SCF iter  58: F=-112783.540617 eV  dr2=1.97e-6  M=15.000 μB ∫|m|=15.495 μB
SCF converged after 58 iterations
Magnetization: 15.0000 μB (171.0000 up, 156.0000 down)
Absolute magnetization: 15.4971 μB (∫|ρ↑−ρ↓|, with the PAW one-centre terms)
E sigma→0 (E₀):  -112783.540617 eV

Our DFT code, spin-polarised r²SCAN+U with U in eV of Np 3.12, polymorph F1 (state F1-1), seeded moments: nominal charges (some lines and columns)
Crystal: 37 atoms, lattice volume = 602.187 Å³
Starting moments: Σ|m| = 14.25 μB on 5 of 37 sites
SCF iter   1: dr2=9.76e2  M=26.322 μB ∫|m|=27.578 μB
SCF iter   2: dr2=3.35e1  M=15.000 μB ∫|m|=15.526 μB
SCF iter   9: dr2=1.20e-3  M=15.000 μB ∫|m|=15.382 μB
SCF iter  16: F=-112783.541861 eV  dr2=1.13e-7  M=15.000 μB ∫|m|=15.494 μB
SCF converged after 16 iterations
Magnetization: 15.0000 μB (171.0000 up, 156.0000 down)
Absolute magnetization: 15.4966 μB (∫|ρ↑−ρ↓|, with the PAW one-centre terms)
E sigma→0 (E₀):  -112783.541861 eV

Our DFT code, spin-polarised r²SCAN+U with U in eV of Np 3.12, polymorph F1 (state F1-1), seeded moments: last state (some lines and columns)
Crystal: 37 atoms, lattice volume = 602.187 Å³
Starting moments: Σ|m| = 14.76 μB on 5 of 37 sites
SCF iter   1: dr2=1.00e3  M=26.543 μB ∫|m|=27.871 μB
SCF iter   2: dr2=3.43e1  M=15.000 μB ∫|m|=15.642 μB
SCF iter   9: dr2=3.89e-3  M=15.000 μB ∫|m|=15.487 μB
SCF iter  16: F=-112783.541844 eV  dr2=6.24e-7  M=15.000 μB ∫|m|=15.494 μB
SCF converged after 16 iterations
Magnetization: 15.0000 μB (171.0000 up, 156.0000 down)
Absolute magnetization: 15.4965 μB (∫|ρ↑−ρ↓|, with the PAW one-centre terms)
E sigma→0 (E₀):  -112783.541844 eV

Our DFT code, spin-polarised r²SCAN+U with U in eV of Np 3.14, polymorph S11, seeded moments: free atoms (some lines and columns)
Crystal: 37 atoms, lattice volume = 578.987 Å³
Starting moments: Σ|m| = 15 μB on 5 of 37 sites
SCF iter   1: F=-111878.363995 eV  dr2=1.01e3  M=26.689 μB ∫|m|=31.627 μB
SCF iter   2: F=-112730.351650 eV  dr2=6.34e1  M=15.000 μB ∫|m|=16.929 μB
SCF iter   8: F=-112781.398939 eV  dr2=3.27e0  M=15.000 μB ∫|m|=16.173 μB
SCF iter  15: F=-112783.916426 eV  dr2=1.43e-7  M=15.000 μB ∫|m|=15.503 μB
SCF converged after 15 iterations
Magnetization: 15.0000 μB (171.0000 up, 156.0000 down)
Absolute magnetization: 15.5050 μB (∫|ρ↑−ρ↓|, with the PAW one-centre terms)
E sigma→0 (E₀):  -112783.916426 eV

Our DFT code, spin-polarised r²SCAN+U with U in eV of Np 3.14, polymorph S11, seeded moments: nominal charges (some lines and columns)
Crystal: 37 atoms, lattice volume = 578.987 Å³
Starting moments: Σ|m| = 14.25 μB on 5 of 37 sites
SCF iter   1: dr2=6.28e2  M=21.895 μB ∫|m|=25.081 μB
SCF iter   2: dr2=2.23e1  M=15.000 μB ∫|m|=15.701 μB
SCF iter   8: dr2=7.12e-3  M=15.000 μB ∫|m|=15.413 μB
SCF iter  14: F=-112783.916426 eV  dr2=1.01e-6  M=15.000 μB ∫|m|=15.503 μB
SCF converged after 14 iterations
Magnetization: 15.0000 μB (171.0000 up, 156.0000 down)
Absolute magnetization: 15.5051 μB (∫|ρ↑−ρ↓|, with the PAW one-centre terms)
E sigma→0 (E₀):  -112783.916426 eV

Our DFT code, spin-polarised r²SCAN+U with U in eV of Np 3.14, polymorph S11, seeded moments: last state (some lines and columns)
Crystal: 37 atoms, lattice volume = 578.987 Å³
Starting moments: Σ|m| = 14.76 μB on 5 of 37 sites
SCF iter   1: dr2=6.80e2  M=22.508 μB ∫|m|=25.727 μB
SCF iter   2: dr2=2.44e1  M=15.000 μB ∫|m|=15.832 μB
SCF iter   8: dr2=2.47e-3  M=15.000 μB ∫|m|=15.516 μB
SCF iter  15: F=-112783.916408 eV  dr2=2.06e-6  M=15.000 μB ∫|m|=15.503 μB
SCF converged after 15 iterations
Magnetization: 15.0000 μB (171.0000 up, 156.0000 down)
Absolute magnetization: 15.5045 μB (∫|ρ↑−ρ↓|, with the PAW one-centre terms)
E sigma→0 (E₀):  -112783.916408 eV

Our DFT code, spin-polarised r²SCAN+U with U in eV of Np 3.24, polymorph S59, seeded moments: free atoms (some lines and columns)
Crystal: 37 atoms, lattice volume = 557.223 Å³
Starting moments: Σ|m| = 15 μB on 5 of 37 sites
SCF iter   1: F=-111455.492708 eV  dr2=1.45e3  M=29.077 μB ∫|m|=31.834 μB
SCF iter   2: F=-112748.695329 eV  dr2=4.31e1  M=15.000 μB ∫|m|=16.969 μB
SCF iter  10: F=-112737.718748 eV  dr2=4.94e1  M=15.000 μB ∫|m|=16.393 μB
SCF iter  18: F=-112783.538721 eV  dr2=1.19e-6  M=15.000 μB ∫|m|=15.531 μB
SCF converged after 18 iterations
Magnetization: 15.0000 μB (171.0000 up, 156.0000 down)
Absolute magnetization: 15.5312 μB (∫|ρ↑−ρ↓|, with the PAW one-centre terms)
E sigma→0 (E₀):  -112783.538721 eV

Our DFT code, spin-polarised r²SCAN+U with U in eV of Np 3.24, polymorph S59, seeded moments: nominal charges (some lines and columns)
Crystal: 37 atoms, lattice volume = 557.223 Å³
Starting moments: Σ|m| = 14.25 μB on 5 of 37 sites
SCF iter   1: dr2=1.06e3  M=27.000 μB ∫|m|=27.512 μB
SCF iter   2: dr2=3.13e1  M=15.000 μB ∫|m|=15.571 μB
SCF iter  16: F=-112783.531257 eV  dr2=2.97e-5  M=15.000 μB ∫|m|=15.528 μB
SCF iter  31: F=-112783.538520 eV  dr2=5.61e-7  M=15.000 μB ∫|m|=15.531 μB
SCF converged after 31 iterations
Magnetization: 15.0000 μB (171.0000 up, 156.0000 down)
Absolute magnetization: 15.5309 μB (∫|ρ↑−ρ↓|, with the PAW one-centre terms)
E sigma→0 (E₀):  -112783.538520 eV

Our DFT code, spin-polarised r²SCAN+U with U in eV of Np 3.24, polymorph S59, seeded moments: last state (some lines and columns)
Crystal: 37 atoms, lattice volume = 557.223 Å³
Starting moments: Σ|m| = 14.76 μB on 5 of 37 sites
SCF iter   1: dr2=1.10e3  M=27.000 μB ∫|m|=27.734 μB
SCF iter   2: dr2=3.24e1  M=15.000 μB ∫|m|=15.638 μB
SCF iter   7: dr2=8.70e-2  M=15.000 μB ∫|m|=15.537 μB
SCF iter  13: F=-112783.538703 eV  dr2=1.84e-5  M=15.000 μB ∫|m|=15.531 μB
SCF converged after 13 iterations
Magnetization: 15.0000 μB (171.0000 up, 156.0000 down)
Absolute magnetization: 15.5308 μB (∫|ρ↑−ρ↓|, with the PAW one-centre terms)
E sigma→0 (E₀):  -112783.538703 eV

Our DFT code, spin-polarised r²SCAN+U with U in eV of Np 3.15, polymorph F2 (state F2-1), seeded moments: free atoms (some lines and columns)
Crystal: 37 atoms, lattice volume = 573.166 Å³
Starting moments: Σ|m| = 15 μB on 5 of 37 sites
SCF iter   1: F=-111823.468416 eV  dr2=1.07e3  M=26.902 μB ∫|m|=31.356 μB
SCF iter   2: F=-112674.603897 eV  dr2=1.27e2  M=15.000 μB ∫|m|=16.833 μB
SCF iter  10: F=-112758.427907 eV  dr2=2.85e1  M=15.000 μB ∫|m|=16.207 μB
SCF iter  19: F=-112783.840849 eV  dr2=4.92e-7  M=15.000 μB ∫|m|=15.501 μB
SCF converged after 19 iterations
Magnetization: 15.0000 μB (171.0000 up, 156.0000 down)
Absolute magnetization: 15.5034 μB (∫|ρ↑−ρ↓|, with the PAW one-centre terms)
E sigma→0 (E₀):  -112783.840849 eV

Our DFT code, spin-polarised r²SCAN+U with U in eV of Np 3.15, polymorph F2 (state F2-1), seeded moments: nominal charges (some lines and columns)
Crystal: 37 atoms, lattice volume = 573.166 Å³
Starting moments: Σ|m| = 14.25 μB on 5 of 37 sites
SCF iter   1: dr2=8.36e2  M=21.487 μB ∫|m|=24.170 μB
SCF iter   2: dr2=1.55e2  M=15.000 μB ∫|m|=15.773 μB
SCF iter   9: dr2=4.68e-3  M=15.000 μB ∫|m|=15.283 μB
SCF iter  16: F=-112783.840849 eV  dr2=1.76e-7  M=15.000 μB ∫|m|=15.501 μB
SCF converged after 16 iterations
Magnetization: 15.0000 μB (171.0000 up, 156.0000 down)
Absolute magnetization: 15.5034 μB (∫|ρ↑−ρ↓|, with the PAW one-centre terms)
E sigma→0 (E₀):  -112783.840849 eV

Our DFT code, spin-polarised r²SCAN+U with U in eV of Np 3.15, polymorph F2 (state F2-1), seeded moments: last state (some lines and columns)
Crystal: 37 atoms, lattice volume = 573.166 Å³
Starting moments: Σ|m| = 14.76 μB on 5 of 37 sites
SCF iter   1: dr2=8.00e2  M=21.942 μB ∫|m|=24.769 μB
SCF iter   2: dr2=2.74e1  M=15.000 μB ∫|m|=15.743 μB
SCF iter   9: dr2=5.92e-3  M=15.000 μB ∫|m|=15.497 μB
SCF iter  16: F=-112783.840814 eV  dr2=6.52e-7  M=15.000 μB ∫|m|=15.501 μB
SCF converged after 16 iterations
Magnetization: 15.0000 μB (171.0000 up, 156.0000 down)
Absolute magnetization: 15.5032 μB (∫|ρ↑−ρ↓|, with the PAW one-centre terms)
E sigma→0 (E₀):  -112783.840814 eV

Our DFT code, spin-polarised r²SCAN+U with U in eV of Np 3.12, polymorph S23, seeded moments: free atoms (some lines and columns)
Crystal: 37 atoms, lattice volume = 593.796 Å³
Starting moments: Σ|m| = 15 μB on 5 of 37 sites
SCF iter   1: F=-111779.581704 eV  dr2=1.11e3  M=28.435 μB ∫|m|=31.720 μB
SCF iter   2: F=-112743.318365 eV  dr2=4.89e1  M=15.000 μB ∫|m|=16.897 μB
SCF iter  10: F=-112749.119489 eV  dr2=3.71e1  M=15.000 μB ∫|m|=16.376 μB
SCF iter  18: F=-112783.461393 eV  dr2=4.29e-8  M=15.000 μB ∫|m|=15.482 μB
SCF converged after 18 iterations
Magnetization: 15.0000 μB (171.0000 up, 156.0000 down)
Absolute magnetization: 15.4836 μB (∫|ρ↑−ρ↓|, with the PAW one-centre terms)
E sigma→0 (E₀):  -112783.461393 eV

Our DFT code, spin-polarised r²SCAN+U with U in eV of Np 3.12, polymorph S23, seeded moments: nominal charges (some lines and columns)
Crystal: 37 atoms, lattice volume = 593.796 Å³
Starting moments: Σ|m| = 14.25 μB on 5 of 37 sites
SCF iter   1: dr2=6.76e2  M=22.815 μB ∫|m|=25.663 μB
SCF iter   2: dr2=2.32e1  M=15.000 μB ∫|m|=15.677 μB
SCF iter   8: dr2=8.89e-3  M=15.000 μB ∫|m|=15.396 μB
SCF iter  14: F=-112783.461391 eV  dr2=8.05e-7  M=15.000 μB ∫|m|=15.482 μB
SCF converged after 14 iterations
Magnetization: 15.0000 μB (171.0000 up, 156.0000 down)
Absolute magnetization: 15.4836 μB (∫|ρ↑−ρ↓|, with the PAW one-centre terms)
E sigma→0 (E₀):  -112783.461391 eV

Our DFT code, spin-polarised r²SCAN+U with U in eV of Np 3.12, polymorph S23, seeded moments: last state (some lines and columns)
Crystal: 37 atoms, lattice volume = 593.796 Å³
Starting moments: Σ|m| = 14.75 μB on 5 of 37 sites
SCF iter   1: dr2=7.12e2  M=23.009 μB ∫|m|=26.159 μB
SCF iter   2: dr2=2.46e1  M=15.000 μB ∫|m|=15.778 μB
SCF iter   8: dr2=9.63e-3  M=15.000 μB ∫|m|=15.484 μB
SCF iter  15: F=-112783.461378 eV  dr2=1.36e-6  M=15.000 μB ∫|m|=15.482 μB
SCF converged after 15 iterations
Magnetization: 15.0000 μB (171.0000 up, 156.0000 down)
Absolute magnetization: 15.4837 μB (∫|ρ↑−ρ↓|, with the PAW one-centre terms)
E sigma→0 (E₀):  -112783.461378 eV

Our DFT code, spin-polarised r²SCAN+U with U in eV of Np 3.14, polymorph S26, seeded moments: free atoms (some lines and columns)
Crystal: 37 atoms, lattice volume = 567.112 Å³
Starting moments: Σ|m| = 15 μB on 5 of 37 sites
SCF iter   1: F=-111801.044465 eV  dr2=1.09e3  M=25.744 μB ∫|m|=31.952 μB
SCF iter   2: F=-112733.365105 eV  dr2=6.08e1  M=15.000 μB ∫|m|=17.084 μB
SCF iter  13: F=-112762.939933 eV  dr2=2.30e1  M=15.000 μB ∫|m|=15.593 μB
SCF iter  25: F=-112783.325126 eV  dr2=8.02e-8  M=15.000 μB ∫|m|=15.494 μB
SCF converged after 25 iterations
Magnetization: 15.0000 μB (171.0000 up, 156.0000 down)
Absolute magnetization: 15.4957 μB (∫|ρ↑−ρ↓|, with the PAW one-centre terms)
E sigma→0 (E₀):  -112783.325126 eV

Our DFT code, spin-polarised r²SCAN+U with U in eV of Np 3.14, polymorph S26, seeded moments: nominal charges (some lines and columns)
Crystal: 37 atoms, lattice volume = 567.112 Å³
Starting moments: Σ|m| = 14.25 μB on 5 of 37 sites
SCF iter   1: dr2=7.60e2  M=23.515 μB ∫|m|=25.851 μB
SCF iter   2: dr2=2.69e1  M=15.000 μB ∫|m|=15.641 μB
SCF iter   9: dr2=8.48e-4  M=15.000 μB ∫|m|=15.395 μB
SCF iter  16: F=-112783.325125 eV  dr2=3.15e-7  M=15.000 μB ∫|m|=15.494 μB
SCF converged after 16 iterations
Magnetization: 15.0000 μB (171.0000 up, 156.0000 down)
Absolute magnetization: 15.4957 μB (∫|ρ↑−ρ↓|, with the PAW one-centre terms)
E sigma→0 (E₀):  -112783.325125 eV

Our DFT code, spin-polarised r²SCAN+U with U in eV of Np 3.14, polymorph S26, seeded moments: last state (some lines and columns)
Crystal: 37 atoms, lattice volume = 567.112 Å³
Starting moments: Σ|m| = 14.76 μB on 5 of 37 sites
SCF iter   1: dr2=7.83e2  M=23.413 μB ∫|m|=26.126 μB
SCF iter   2: dr2=2.83e1  M=15.000 μB ∫|m|=15.760 μB
SCF iter   8: dr2=9.82e-3  M=15.000 μB ∫|m|=15.495 μB
SCF iter  14: F=-112783.325062 eV  dr2=1.24e-5  M=15.000 μB ∫|m|=15.494 μB
SCF converged after 14 iterations
Magnetization: 15.0000 μB (171.0000 up, 156.0000 down)
Absolute magnetization: 15.4957 μB (∫|ρ↑−ρ↓|, with the PAW one-centre terms)
E sigma→0 (E₀):  -112783.325062 eV

Our DFT code, spin-polarised r²SCAN+U with U in eV of Np 3.13, polymorph S3, seeded moments: free atoms (some lines and columns)
Crystal: 37 atoms, lattice volume = 588.266 Å³
Starting moments: Σ|m| = 15 μB on 5 of 37 sites
SCF iter   1: F=-111790.124193 eV  dr2=1.10e3  M=27.774 μB ∫|m|=30.940 μB
SCF iter   2: F=-112751.407580 eV  dr2=4.19e1  M=15.000 μB ∫|m|=17.010 μB
SCF iter   8: F=-112783.299310 eV  dr2=2.99e-1  M=15.000 μB ∫|m|=15.606 μB
SCF iter  14: F=-112783.676480 eV  dr2=1.73e-7  M=15.000 μB ∫|m|=15.494 μB
SCF converged after 14 iterations
Magnetization: 15.0000 μB (171.0000 up, 156.0000 down)
Absolute magnetization: 15.4960 μB (∫|ρ↑−ρ↓|, with the PAW one-centre terms)
E sigma→0 (E₀):  -112783.676480 eV

Our DFT code, spin-polarised r²SCAN+U with U in eV of Np 3.13, polymorph S3, seeded moments: nominal charges (some lines and columns)
Crystal: 37 atoms, lattice volume = 588.266 Å³
Starting moments: Σ|m| = 14.25 μB on 5 of 37 sites
SCF iter   1: dr2=7.20e2  M=23.930 μB ∫|m|=25.694 μB
SCF iter   2: dr2=2.44e1  M=15.000 μB ∫|m|=15.623 μB
SCF iter   8: dr2=9.00e-3  M=15.000 μB ∫|m|=15.407 μB
SCF iter  14: F=-112783.676478 eV  dr2=2.44e-7  M=15.000 μB ∫|m|=15.494 μB
SCF converged after 14 iterations
Magnetization: 15.0000 μB (171.0000 up, 156.0000 down)
Absolute magnetization: 15.4960 μB (∫|ρ↑−ρ↓|, with the PAW one-centre terms)
E sigma→0 (E₀):  -112783.676478 eV

Our DFT code, spin-polarised r²SCAN+U with U in eV of Np 3.13, polymorph S3, seeded moments: last state (some lines and columns)
Crystal: 37 atoms, lattice volume = 588.266 Å³
Starting moments: Σ|m| = 14.76 μB on 5 of 37 sites
SCF iter   1: dr2=7.53e2  M=23.971 μB ∫|m|=26.075 μB
SCF iter   2: dr2=2.58e1  M=15.000 μB ∫|m|=15.771 μB
SCF iter   9: dr2=2.00e-3  M=15.000 μB ∫|m|=15.501 μB
SCF iter  16: F=-112783.676448 eV  dr2=6.22e-7  M=15.000 μB ∫|m|=15.493 μB
SCF converged after 16 iterations
Magnetization: 15.0000 μB (171.0000 up, 156.0000 down)
Absolute magnetization: 15.4956 μB (∫|ρ↑−ρ↓|, with the PAW one-centre terms)
E sigma→0 (E₀):  -112783.676448 eV

Our DFT code, spin-polarised r²SCAN+U with U in eV of Np 3.18, polymorph S9, seeded moments: free atoms (some lines and columns)
Crystal: 37 atoms, lattice volume = 582.150 Å³
Starting moments: Σ|m| = 15 μB on 5 of 37 sites
SCF iter   1: F=-111797.253663 eV  dr2=1.09e3  M=26.464 μB ∫|m|=31.574 μB
SCF iter   2: F=-112742.315210 eV  dr2=5.29e1  M=15.000 μB ∫|m|=16.990 μB
SCF iter  36: F=-112783.162177 eV  dr2=5.12e-5  M=15.000 μB ∫|m|=15.520 μB
SCF iter  70: F=-112783.182271 eV  dr2=8.50e-7  M=15.000 μB ∫|m|=15.523 μB
SCF converged after 70 iterations
Magnetization: 15.0000 μB (171.0000 up, 156.0000 down)
Absolute magnetization: 15.5225 μB (∫|ρ↑−ρ↓|, with the PAW one-centre terms)
E sigma→0 (E₀):  -112783.182271 eV

Our DFT code, spin-polarised r²SCAN+U with U in eV of Np 3.18, polymorph S9, seeded moments: nominal charges (some lines and columns)
Crystal: 37 atoms, lattice volume = 582.150 Å³
Starting moments: Σ|m| = 14.25 μB on 5 of 37 sites
SCF iter   1: dr2=6.72e2  M=22.837 μB ∫|m|=25.119 μB
SCF iter   2: dr2=2.42e1  M=15.000 μB ∫|m|=15.869 μB
SCF iter   8: dr2=4.77e-3  M=15.000 μB ∫|m|=16.065 μB
SCF iter  14: F=-112783.579309 eV  dr2=2.66e-7  M=15.000 μB ∫|m|=15.537 μB
SCF converged after 14 iterations
Magnetization: 15.0000 μB (171.0000 up, 156.0000 down)
Absolute magnetization: 15.5390 μB (∫|ρ↑−ρ↓|, with the PAW one-centre terms)
E sigma→0 (E₀):  -112783.579309 eV

Our DFT code, spin-polarised r²SCAN+U with U in eV of Np 3.18, polymorph S9, seeded moments: last state (some lines and columns)
Crystal: 37 atoms, lattice volume = 582.150 Å³
Starting moments: Σ|m| = 14.79 μB on 5 of 37 sites
SCF iter   1: dr2=7.46e2  M=23.813 μB ∫|m|=26.052 μB
SCF iter   2: dr2=2.73e1  M=15.000 μB ∫|m|=15.803 μB
SCF iter   9: dr2=1.59e-3  M=15.000 μB ∫|m|=15.544 μB
SCF iter  16: F=-112783.579299 eV  dr2=2.74e-7  M=15.000 μB ∫|m|=15.537 μB
SCF converged after 16 iterations
Magnetization: 15.0000 μB (171.0000 up, 156.0000 down)
Absolute magnetization: 15.5388 μB (∫|ρ↑−ρ↓|, with the PAW one-centre terms)
E sigma→0 (E₀):  -112783.579299 eV
